# Thermal expansion and heat capacity: SrVPo3, polymorph S11

The nominal charges in SrVPo3 are Sr +2, V +4 and Po -2.

Thermal expansion and heat capacity of polymorph S11, from harmonic phonons in PET-MAD
| At 300 K | Value | Error bar | The bar covers |
| --- | --- | --- | --- |
| Volume expansion, first order (10⁻⁶/K) | 57.1 | ±15.9 | supercell, mesh and strain; the two theories |
| Volume expansion, quasi-harmonic over volume (10⁻⁶/K) | 72.8 | ±19.4 | the two theories; the fit's range |
| Grüneisen parameter, αBV/Cv | 1.50 | ±0.42 | supercell, mesh and strain; the two theories |
| Cp (J/(K mol of atoms)) | 25.01 | ±0.42 | supercell, mesh and strain; the expansion's bar |
| Vibrational entropy (J/(K mol of atoms)) | 49.37 | ±0.07 | supercell, mesh and strain |
| Static bulk modulus (GPa) | 32.5 | ±0.1 | supercell, mesh and strain |
| Bulk modulus, quasi-harmonic over volume (GPa) | 27.6 | ±2.5 | the fit's range |
| Cp (J/(g K)) | 0.163 | ±0.003 | supercell, mesh and strain; the expansion's bar |
| Debye temperature of the hot limit, from the mean square frequency (K) | 230 | not calculated | nothing |

Linear expansion of S11 at 300 K, to first order (10⁻⁶/K)
| Run | Along a | Along b | Along c | Least principal value | Middle | Greatest |
| --- | --- | --- | --- | --- | --- | --- |
| Main | 16.2 | 4.7 | 38.0 | 2.8 | 15.7 | 38.5 |
| Repeated with other settings | 19.4 | 7.6 | 37.3 | 1.4 | 20.4 | 37.9 |

Against temperature
| T (K) | Volume expansion, first order (10⁻⁶/K) | Volume expansion, quasi-harmonic over volume (10⁻⁶/K) | Cp, first order (J/(g K)) | Bulk modulus, quasi-harmonic over volume (GPa) |
| --- | --- | --- | --- | --- |
| 100 | 51.7 | 57.2 | 0.136 | 30.8 |
| 200 | 56.1 | 66.3 | 0.157 | 29.2 |
| 300 | 57.1 | 72.8 | 0.163 | 27.6 |
| 400 | 57.5 | 79.9 | 0.167 | 25.8 |
| 600 | 57.7 | none | 0.172 | none |

Sources of the error bar on the first-order volume expansion of S11, added in quadrature
| Source | Arithmetic | Change (10⁻⁶/K) |
| --- | --- | --- |
| supercell, mesh and strain | 59.70 − 57.10 | 2.60 |
| the two theories | 72.83 − 57.10 | 15.73 |

Limits and warnings
No bar covers anharmonicity beyond the quasi-harmonic level or the functional's error.
For these phonons DFT's structure of S11 was relaxed afresh in PET-MAD, which changed it by −0.5% in volume and up to 0.82 Å in an atom's place. The phonons are those of the result, which can differ from the search's structure too.
The potential has no spins, so magnetic order, its heat capacity and its coupling to the lattice are left out.
In S11 41% of the rms force at 600 K isn't harmonic, so its values at that temperature and above are rough.
No separate long-range electric term is added to the phonons, so the splitting of longitudinal from transverse optical modes is missing at Γ and rough near it.
Values above room temperature assume that the phase survives. The electrons' heat capacity is left out.

Potential
The potential here is PET-MAD (pet-mad-s v1.6.0), an open one that learned r²SCAN and covers these elements. It has no spin–orbit coupling, and no bar covers that. Po is given a mass of 208.98, and the heat and damage of radioactive decay are left out.

Wall time and hardware
The relaxation and the phonons at rest, under strain and at each volume, with their tests, in PET-MAD, for S11 (60 atoms in the cell): 975 s on 60 CPU cores, of which the potential used 32.


The route over volume fits a parabola to the phonons' free energy and entropy. On the same volumes, other polynomials give:
| T (K) | Fit | Volume expansion (10⁻⁶/K) | Bulk modulus (GPa) |
| --- | --- | --- | --- |
| 300 | Parabola, as above | 72.8 | 27.6 |
| 300 | Cubic | 81.7 | 24.3 |
| 300 | Quartic | 79.5 | 24.3 |
| 400 | Parabola, as above | 79.9 | 25.8 |
| 400 | Cubic | 128.1 | 17.3 |
| 400 | Quartic | 294.3 | 7.9 |
So these quasi-harmonic values hang on the fit's order, which no bar covers. The higher orders also follow the noise more, so they
  don't replace the parabola's.